# A search for the easiest sulfiding for F1-1: Sr3Sn2Mo7O28

Its self-consistent runs, the preliminary ones and those for corrections included. Energies and band edges depend on the cutoff and k-points, and different programs and functionals share no zero
| Program | Functional | Cutoff (eV) | Cell | Å³/atom | k-points | Energy (eV) | Pressure (GPa) | Largest force (eV/Å) |
| --- | --- | --- | --- | --- | --- | --- | --- | --- |
| VASP | r2scan+rvv10 (spin) | 500 | Mo8O24 | 13.628 | 8 | −418.47208 |  | 0.2303 |
| VASP | r2scan+rvv10 | 600 | Mo8O24 | 12.760 | 5 | −418.72739 | 0.097 | 0.0212 |
| VASP | r2scan+rvv10 | 600 | Mo8O24 | 12.760 | 20 | −418.75493 | 0.045 | 0.0512 |
| VASP | r2scan+rvv10 (spin) | 500 | Sn2O4 | 12.091 | 15 | −83.33456 |  | 0.0493 |
| VASP | r2scan+rvv10 | 600 | Sn2O4 | 12.034 | 12 | −83.33603 | −0.226 | 0.0032 |
| VASP | r2scan+rvv10 | 600 | Sn2O4 | 12.034 | 42 | −83.34061 | −0.148 | 0.0051 |
| VASP | r2scan+rvv10 (spin) | 500 | Sr2Mo2O8 | 14.609 | 14 | −172.21588 |  | 0.2178 |
| VASP | r2scan+rvv10 | 600 | Sr2Mo2O8 | 14.387 | 8 | −172.25520 | 0.133 | 0.0395 |
| VASP | r2scan+rvv10 | 600 | Sr2Mo2O8 | 14.387 | 44 | −172.25638 | 0.135 | 0.0398 |
| VASP | r2scan+rvv10 (spin) | 500 | Mo4O12 | 12.693 | 10 | −208.95015 |  | 0.0631 |
| VASP | r2scan+rvv10 | 600 | Mo4O12 | 12.359 | 8 | −208.99247 | −0.015 | 0.0135 |
| VASP | r2scan+rvv10 | 600 | Mo4O12 | 12.359 | 32 | −209.00027 | −0.042 | 0.0364 |
| VASP | r2scan+rvv10 | 600 | S1H2 | 650.000 | 1 | −14.82476 | −0.001 | 0.0001 |
| VASP | r2scan+rvv10 | 600 | O1H2 | 650.000 | 1 | −15.06426 | −0.002 | 0.0012 |
| VASP | r2scan+rvv10 (spin) | 500 | Mo4O8 | 10.994 | 15 | −178.68753 |  | 0.0828 |
| VASP | r2scan+rvv10 | 600 | Mo4O8 | 10.892 | 26 | −178.70327 | 0.085 | 0.0277 |
| VASP | r2scan+rvv10 (spin) | 500 | Mo4O8 | 10.892 | 33 | −178.69030 |  | 0.0946 |
| VASP | r2scan+rvv10 | 500 | Mo4O8 | 10.892 | 33 | −178.69030 |  | 0.0956 |
| VASP | r2scan+rvv10 (spin) | 500 | Mo4O8 | 10.892 | 33 | −178.68985 |  | 0.0832 |
| VASP | r2scan+rvv10 (spin) | 500 | Mo4O8 | 10.892 | 33 | −178.69030 |  | 0.0968 |
| VASP | r2scan+rvv10 | 600 | Mo4O8 | 10.892 | 108 | −178.70754 | 0.077 | 0.1008 |
| VASP | r2scan+rvv10 (spin) | 500 | Mo2S4 | 19.670 | 14 | −90.48011 |  | 0.0332 |
| VASP | r2scan+rvv10 | 600 | Mo2S4 | 18.094 | 10 | −90.57042 | −0.039 | 0.0107 |
| VASP | r2scan+rvv10 | 600 | Mo2S4 | 18.039 | 10 | −90.57048 | 0.004 | 0.0014 |
| VASP | r2scan+rvv10 | 600 | Mo2S4 | 18.039 | 28 | −90.57074 | 0.106 | 0.0059 |
| VASP | r2scan+rvv10 (spin) | 500 | Sr4S4O16 | 12.811 | 10 | −261.16329 |  | 0.1912 |
| VASP | r2scan+rvv10 | 600 | Sr4S4O16 | 12.584 | 6 | −261.28341 | −0.085 | 0.0241 |
| VASP | r2scan+rvv10 | 600 | Sr4S4O16 | 12.584 | 20 | −261.28515 | −0.142 | 0.0241 |
